# A search for the first reaction for S3: Np4P3Cl7

Its self-consistent runs, the preliminary ones and those for corrections included. Energies and band edges depend on the program, functional, cutoff and k-points. 54 more runs aren't shown, and the results use them. VASP's pressures are less well converged than its energies
| Program | Functional | Cutoff (eV) | Cell | Å³/atom | k-points | Energy (eV) | Pressure (GPa) | Largest force (eV/Å) |
| --- | --- | --- | --- | --- | --- | --- | --- | --- |
| VASP | r2scan+rvv10 (spin) | 500 | Al10O16 | 9.125 | 8 | −240.58110 |  | 0.3450 |
| VASP | r2scan+rvv10 (spin) | 600 | Al10O16 | 9.067 | 8 | −240.60409 | 0.070 | 0.0062 |
| VASP | r2scan+rvv10 | 500 | Al10O16 | 9.067 | 10 | −240.20854 |  | 0.4591 |
| VASP | r2scan+rvv10 (spin) | 500 | Al10O16 | 9.067 | 10 | −240.61187 |  | 0.0062 |
| VASP | r2scan+rvv10 (spin) | 500 | Al10O16 | 9.067 | 10 | −240.59540 |  | 0.0713 |
| VASP | r2scan+rvv10 (spin) | 500 | Al10O16 | 9.067 | 18 | −240.59589 |  | 0.0715 |
| VASP | r2scan+rvv10 (spin) | 600 | Al10O16 | 9.067 | 24 | −240.60616 | 0.078 | 0.0064 |
| VASP | r2scan+rvv10 (spin) | 500 | Al4O6 | 8.514 | 13 | −95.09788 |  | 0.0292 |
| VASP | r2scan+rvv10 | 600 | Al4O6 | 8.441 | 10 | −95.10422 | 0.030 | 0.0027 |
| VASP | r2scan+rvv10 | 600 | Al4O6 | 8.441 | 32 | −95.10554 | 0.064 | 0.0028 |
| VASP | r2scan+rvv10 (spin) | 500 | Al4O6 | 9.364 | 20 | −94.79500 |  | 0.0631 |
| VASP | r2scan+rvv10 | 600 | Al4O6 | 9.300 | 13 | −94.79479 | 0.026 | 0.0050 |
| VASP | r2scan+rvv10 | 600 | Al4O6 | 9.300 | 69 | −94.79678 | 0.013 | 0.0050 |
| VASP | r2scan+rvv10 (spin) | 500 | Al16O24 | 8.998 | 8 | −379.15759 |  | 0.0680 |
| VASP | r2scan+rvv10 | 600 | Al16O24 | 8.921 | 6 | −379.18509 | −0.020 | 0.0148 |
| VASP | r2scan+rvv10 | 600 | Al16O24 | 8.921 | 18 | −379.18873 | 0.034 | 0.0150 |
| VASP | r2scan+rvv10 (spin) | 500 | Al1P1 | 20.524 | 10 | −16.97331 |  | 0.0000 |
| VASP | r2scan+rvv10 | 600 | Al1P1 | 20.480 | 8 | −16.91002 | 0.009 | 0.0000 |
| VASP | r2scan+rvv10 | 600 | Al1P1 | 20.480 | 29 | −16.99750 | −0.356 | 0.0000 |
